# Phonons of K3SeO3F in DFT: K6CaPbSe4O12F2

Calculated with VASP (r²SCAN+rVV10) and phonopy.

## The displacements

| Run | Atom | Displacement (Å) | Energy above the undisplaced cell (meV) | Restoring force over displacement (eV/Å²) | Electronic steps |
| --- | --- | --- | --- | --- | --- |
| 1 | O 1 | 0.0146 −0.0137 0.0000 | 1.77 | 5.386 | 9 |
| 2 | O 1 | 0.0000 −0.0113 0.0165 | 5.22 | 27.763 | 9 |
| 3 | O 9 | 0.0146 −0.0137 0.0000 | 6.88 | 26.980 | 9 |
| 4 | O 9 | 0.0146 0.0137 0.0000 | 1.92 | 5.449 | 9 |
| 5 | O 9 | 0.0000 −0.0113 0.0165 | 3.05 | 9.520 | 9 |
| 6 | F 25 | 0.0146 −0.0137 0.0000 | 1.24 | 3.205 | 9 |
| 7 | F 25 | 0.0000 −0.0113 0.0165 | 0.76 | 3.041 | 9 |
| 8 | K 33 | 0.0146 −0.0137 0.0000 | 1.14 | 2.931 | 9 |
| 9 | K 33 | 0.0000 −0.0113 0.0165 | 0.84 | 3.418 | 9 |
| 10 | K 41 | 0.0146 −0.0137 0.0000 | 1.05 | 2.808 | 9 |
| 11 | K 41 | 0.0146 0.0137 0.0000 | 1.33 | 3.642 | 9 |
| 12 | K 41 | 0.0000 −0.0113 0.0165 | 1.27 | 3.300 | 9 |
| 13 | Se 57 | 0.0146 −0.0137 0.0000 | 8.42 | 35.469 | 9 |
| 14 | Se 57 | 0.0000 −0.0113 0.0165 | 7.21 | 34.986 | 9 |
| 15 | O 1 | −0.0146 0.0137 0.0000 | 1.60 | 5.479 | 9 |
| 16 | O 1 | −0.0000 0.0113 −0.0165 | 5.53 | 25.066 | 9 |
| 17 | O 9 | −0.0146 0.0137 0.0000 | 5.77 | 30.365 | 9 |
| 18 | O 9 | −0.0146 −0.0137 0.0000 | 1.47 | 5.456 | 9 |
| 19 | O 9 | −0.0000 0.0113 −0.0165 | 1.97 | 9.566 | 9 |
| 20 | F 25 | −0.0146 0.0137 0.0000 | 1.24 | 3.167 | 9 |
| 21 | F 25 | −0.0000 0.0113 −0.0165 | 0.67 | 3.144 | 9 |
| 22 | K 33 | −0.0146 0.0137 0.0000 | 1.22 | 2.901 | 9 |
| 23 | K 33 | −0.0000 0.0113 −0.0165 | 0.73 | 3.440 | 9 |
| 24 | K 41 | −0.0146 0.0137 0.0000 | 1.28 | 2.842 | 9 |
| 25 | K 41 | −0.0146 −0.0137 0.0000 | 1.33 | 3.649 | 9 |
| 26 | K 41 | −0.0000 0.0113 −0.0165 | 1.26 | 3.324 | 9 |
| 27 | Se 57 | −0.0146 0.0137 0.0000 | 7.68 | 39.086 | 9 |
| 28 | Se 57 | −0.0000 0.0113 −0.0165 | 7.20 | 36.040 | 9 |

## The run that the report quotes

```
DAV:   3    -0.596728804122E+03    0.72147E-02   -0.77757E-02   944   0.834E-01    0.170E+00
DAV:   4    -0.596727407473E+03    0.13966E-02   -0.12608E-02   856   0.425E-01    0.450E-01
DAV:   5    -0.596727101698E+03    0.30577E-03   -0.85913E-03   936   0.224E-01    0.484E-01
DAV:   6    -0.596727270146E+03   -0.16845E-03   -0.10721E-03  1000   0.115E-01    0.263E-01
DAV:   7    -0.596727161393E+03    0.10875E-03   -0.70254E-04   904   0.983E-02    0.508E-02
DAV:   8    -0.596727176750E+03   -0.15357E-04   -0.74073E-05   872   0.277E-02    0.107E-02
DAV:   9    -0.596727175525E+03    0.12244E-05   -0.25834E-06   464   0.832E-03
   1 F= -.59672718E+03 E0= -.59672718E+03  d E =-.142147E-22
```

```
  FREE ENERGIE OF THE ION-ELECTRON SYSTEM (eV)
  ---------------------------------------------------
  free  energy   TOTEN  =      -596.72717553 eV

  energy  without entropy=     -596.72717553  energy(sigma->0) =     -596.72717553
 POSITION                                       TOTAL-FORCE (eV/Angst)
 -----------------------------------------------------------------------------------
      3.81900     -3.23264      2.72915        -0.000000      0.005916      0.027060
      7.63799     -6.81585      2.72915        -0.000927      0.005910      0.026949
      7.63799      0.35057      2.72915         0.000927      0.005910      0.026949
     11.45699     -3.23264      2.72915        -0.000000      0.007873      0.035549
     11.45699     -3.93379      7.94186         0.000000     -0.007464      0.024296
      7.63799     -0.35057      7.94186        -0.000337     -0.007549      0.020037
      7.63799     -7.51700      7.94186         0.000337     -0.007549      0.020037
      3.81900     -3.93379      7.94186         0.000000      0.013559     -0.409401
      8.97301     -8.24411      4.54896        -0.033254      0.019207     -0.016900
      5.15402     -4.66090      4.54896        -0.034060      0.019981     -0.016459
     12.79201     -4.66090      4.54896        -0.031989      0.018561     -0.016823
      8.97301     -1.07769      4.54896        -0.034068      0.020675     -0.018068
     13.94097     -6.08873      9.76168         0.032508     -0.018304     -0.019228
     10.12197     -2.50552      9.76168         0.034092     -0.020403     -0.019080
     10.12197     -9.67194      9.76168        -0.088709      0.152937     -0.093067
      6.30298     -6.08873      9.76168         0.040411     -0.023553     -0.022212
      6.30298     -1.07769      4.54896         0.033254      0.019207     -0.016900
     10.12197     -4.66090      4.54896         0.031989      0.018561     -0.016823
      2.48398     -4.66090      4.54896         0.034060      0.019981     -0.016459
      6.30298     -8.24411      4.54896         0.034068      0.020675     -0.018068
      8.97301     -6.08873      9.76168        -0.032508     -0.018304     -0.019228
      5.15402     -2.50552      9.76168         0.088709      0.152937     -0.093067
      5.15402     -9.67194      9.76168        -0.034092     -0.020403     -0.019080
      1.33502     -6.08873      9.76168        -0.040411     -0.023553     -0.022212
     11.45699     -7.39065      7.01715         0.000000     -0.005844     -0.000281
      7.63799     -3.80743      7.01715        -0.003337     -0.000271     -0.002328
      7.63799    -10.97386      7.01715         0.003337     -0.000271     -0.002328
      3.81900     -7.39065      7.01715         0.000000      0.003683     -0.003298
      3.81900      0.22422      1.80443         0.000000     -0.005691     -0.000870
      7.63799     -3.35899      1.80443        -0.001147     -0.000426     -0.003674
      7.63799      3.80743      1.80443         0.001147     -0.000426     -0.003674
     11.45699      0.22422      1.80443         0.000000     -0.000956     -0.003727
      3.81900      0.03684      4.41039         0.000000     -0.001285     -0.007449
      7.63799     -3.54638      4.41039         0.001472     -0.003024     -0.006548
      7.63799      3.62005      4.41039        -0.001472     -0.003024     -0.006548
     11.45699      0.03684      4.41039         0.000000     -0.004323     -0.006562
     11.45699     -7.20326      9.62310         0.000000      0.012397     -0.001375
      7.63799     -3.62005      9.62310        -0.000943      0.002591     -0.002593
      7.63799    -10.78647      9.62310         0.000943      0.002591     -0.002593
      3.81900     -7.20326      9.62310         0.000000      0.011153     -0.000359
     13.40186     -5.63263      7.03331         0.003786     -0.003393     -0.003017
      9.58287     -2.04942      7.03331         0.004363     -0.004531     -0.002861
      9.58287     -9.21584      7.03331        -0.007724      0.003777     -0.012839
      5.76387     -5.63263      7.03331         0.007616     -0.008068     -0.002922
      1.87412     -1.53379      1.82059        -0.002934      0.004915     -0.003600
      5.69312     -5.11700      1.82059        -0.002768      0.003717     -0.003579
      5.69312      2.04942      1.82059        -0.012165      0.008350     -0.012130
      9.51212     -1.53379      1.82059        -0.001060      0.000566     -0.005138
      5.76387     -1.53379      1.82059         0.002934      0.004915     -0.003600
      9.58287     -5.11700      1.82059         0.012165      0.008350     -0.012130
      9.58287      2.04942      1.82059         0.002768      0.003717     -0.003579
     13.40186     -1.53379      1.82059         0.001060      0.000566     -0.005138
      9.51212     -5.63263      7.03331        -0.003786     -0.003393     -0.003017
      5.69312     -2.04942      7.03331         0.007724      0.003777     -0.012839
      5.69312     -9.21584      7.03331        -0.004363     -0.004531     -0.002861
      1.87412     -5.63263      7.03331        -0.007616     -0.008068     -0.002922
      3.81900     -3.54047      9.58602         0.000000     -0.341773      0.636214
      7.63799     -7.13501      9.60250        -0.003154      0.045808      0.030286
      7.63799      0.03141      9.60250         0.003154      0.045808      0.030286
     11.45699     -3.55180      9.60250        -0.000000      0.044974      0.027802
     11.45699     -3.61462      4.38978         0.000000     -0.039644      0.021396
      7.63799     -0.03141      4.38978         0.000526     -0.042838      0.024851
      7.63799     -7.19783      4.38978        -0.000526     -0.042838      0.024851
      3.81900     -3.61462      4.38978         0.000000     -0.041843      0.022892
 -----------------------------------------------------------------------------------
    total drift:                               -0.000000     -0.009257     -0.016207
```

## Frequencies at the wave vectors that the supercell holds, in THz

(0.000, 0.500, 0.500): 1.77 1.77 2.02 2.02 2.34 2.34 2.83 2.83 3.24 3.24 3.43 3.43 3.77 3.77 4.02 4.02 4.24 4.24 4.44 4.44 4.84 4.84 5.01 5.01 5.32 5.32 5.43 5.43 5.56 5.56 6.69 6.69 6.93 6.93 7.22 7.22 11.18 11.18 11.29 11.29 12.91 12.91 22.34 22.34 22.92 22.92 24.14 24.14

(0.500, 0.500, 0.000): 2.10 2.17 2.18 2.39 2.47 2.78 2.82 2.97 3.01 3.24 3.39 3.60 3.80 3.87 3.89 3.94 4.05 4.17 4.46 4.53 4.82 4.84 5.02 5.13 5.32 5.44 5.47 5.48 5.81 6.28 6.59 6.68 6.74 6.79 6.84 7.06 11.25 11.35 11.51 11.54 12.83 12.91 22.24 22.54 22.66 22.83 24.13 24.19

Further known sources of error: the phonons' missing dipole–dipole term.
